# The removal of one atom for F1-1: LiInAgAuI6

Its self-consistent runs, the preliminary ones and those for corrections included. Energies and band edges depend on the cutoff and k-points, and different programs and functionals share no zero
| Program | Functional | Cutoff (eV) | Cell | Å³/atom | k-points | Energy (eV) | Pressure (GPa) | Largest force (eV/Å) |
| --- | --- | --- | --- | --- | --- | --- | --- | --- |
| VASP | r2scan+rvv10 | 600 | Li1Ag2Au2In2I12 | 37.576 | 4 | −485.34260 | −0.020 | 0.1235 |
| VASP | r2scan+rvv10 (spin) | 600 | Li1Ag2Au2In2I12 | 37.576 | 4 | −485.35804 | −0.012 | 0.1175 |
| VASP | r2scan+rvv10 (spin) | 600 | Li1Ag2Au2In2I12 | 38.123 | 4 | −485.45378 | −0.013 | 0.0227 |
| VASP | r2scan+rvv10 | 600 | Li1Ag2Au2In2I12 | 37.419 | 4 | −485.09197 | −0.056 | 0.0923 |
| VASP | r2scan+rvv10 (spin) | 600 | Li1Ag2Au2In2I12 | 37.419 | 4 | −485.10035 | −0.033 | 0.0999 |
| VASP | r2scan+rvv10 (spin) | 600 | Li1Ag2Au2In2I12 | 37.419 | 4 | −485.10034 | −0.032 | 0.1006 |
| VASP | r2scan+rvv10 (spin) | 600 | Li1Ag2Au2In2I12 | 37.424 | 4 | −485.12098 | 0.002 | 0.0355 |
| VASP | r2scan+rvv10 (spin) | 600 | Li1Ag2Au2In2I12 | 37.466 | 4 | −485.12089 | −0.038 | 0.0230 |
| VASP | r2scan+rvv10 (spin) | 600 | Li1Ag2Au2In2I12 | 38.077 | 4 | −485.45504 | −0.003 | 0.0159 |
| VASP | r2scan+rvv10 (spin) | 600 | Li1Ag2Au2In2I12 | 38.082 | 4 | −485.45486 | −0.002 | 0.0278 |
| VASP | r2scan+rvv10 (spin) | 600 | Li1Ag2Au2In2I12 | 38.028 | 4 | −485.45446 | 0.002 | 0.0263 |
| VASP | r2scan+rvv10 (spin) | 600 | Li1Ag2Au2In2I12 | 38.078 | 4 | −485.45530 | 0.003 | 0.0131 |
| VASP | r2scan+rvv10 (spin) | 600 | Li1Ag2Au2In2I12 | 38.078 | 10 | −485.46812 | −0.027 | 0.0138 |
| VASP | r2scan+rvv10 | 600 | Li2Ag2Au2In2I12 | 37.345 | 4 | −492.59756 | −0.018 | 0.0173 |
| VASP | r2scan+rvv10 | 600 | Li2Ag2Au2In2I12 | 37.345 | 10 | −492.60930 | −0.152 | 0.0218 |
| VASP | r2scan+rvv10 (spin) | 600 | Li2Ag2Au2In2I12 | 37.000 | 4 | −492.59896 | −0.016 | 0.0171 |
| VASP | r2scan+rvv10 (spin) | 600 | Li2Ag2Au2In2I12 | 36.918 | 4 | −492.59836 | −0.007 | 0.0209 |
| VASP | r2scan+rvv10 | 600 | Li2Ag2Au2In2I12 | 37.000 | 10 | −492.61100 | −0.012 | 0.0234 |
